# Phonons of RaI2 in DFT: Ra2HoIn2I13

Calculated with VASP (r²SCAN+rVV10) and phonopy.

## The displacements

| Run | Atom | Displacement (Å) | Energy above the undisplaced cell (meV) | Restoring force over displacement (eV/Å²) | Electronic steps |
| --- | --- | --- | --- | --- | --- |
| 1 | I 1 | 0.0103 −0.0172 0.0000 | 1.23 | 1.733 | 11 |
| 2 | I 1 | 0.0103 0.0172 0.0000 | −0.52 | 1.768 | 11 |
| 3 | I 1 | −0.0000 −0.0000 0.0200 | 0.62 | 1.513 | 11 |
| 4 | I 3 | 0.0103 −0.0172 0.0000 | −0.62 | 1.771 | 11 |
| 5 | I 3 | 0.0103 0.0172 0.0000 | 1.30 | 1.733 | 11 |
| 6 | I 3 | −0.0000 −0.0000 0.0200 | −0.05 | 1.508 | 11 |
| 7 | I 5 | 0.0103 −0.0172 0.0000 | 1.34 | 1.730 | 11 |
| 8 | I 5 | 0.0103 0.0172 0.0000 | −0.62 | 1.759 | 11 |
| 9 | I 5 | −0.0000 −0.0000 0.0200 | 0.21 | 1.510 | 11 |
| 10 | I 7 | 0.0103 −0.0172 0.0000 | −0.65 | 1.755 | 11 |
| 11 | I 7 | 0.0103 0.0172 0.0000 | 1.30 | 1.727 | 11 |
| 12 | I 7 | −0.0000 −0.0000 0.0200 | 0.34 | 1.515 | 11 |
| 13 | I 9 | 0.0103 −0.0172 0.0000 | 0.26 | 2.616 | 11 |
| 14 | I 9 | 0.0103 0.0172 0.0000 | 0.89 | 2.585 | 11 |
| 15 | I 9 | −0.0000 −0.0000 0.0200 | 0.21 | 3.307 | 11 |
| 16 | I 11 | 0.0103 −0.0172 0.0000 | 0.98 | 2.578 | 11 |
| 17 | I 11 | 0.0103 0.0172 0.0000 | 0.11 | 2.608 | 11 |
| 18 | I 11 | −0.0000 −0.0000 0.0200 | 1.15 | 3.390 | 11 |
| 19 | I 13 | 0.0103 −0.0172 0.0000 | 0.38 | 2.616 | 11 |
| 20 | I 13 | 0.0103 0.0172 0.0000 | 0.68 | 2.576 | 11 |
| 21 | I 13 | −0.0000 −0.0000 0.0200 | 1.11 | 3.354 | 11 |
| 22 | I 15 | 0.0103 −0.0172 0.0000 | 0.64 | 2.575 | 11 |
| 23 | I 15 | 0.0103 0.0172 0.0000 | 0.28 | 2.616 | 11 |
| 24 | I 15 | −0.0000 −0.0000 0.0200 | 0.28 | 3.285 | 11 |
| 25 | Ra 17 | 0.0103 −0.0172 0.0000 | 0.19 | 2.648 | 11 |
| 26 | Ra 17 | 0.0103 0.0172 0.0000 | 0.77 | 2.625 | 11 |
| 27 | Ra 17 | −0.0000 −0.0000 0.0200 | 0.78 | 3.308 | 11 |
| 28 | Ra 19 | 0.0103 −0.0172 0.0000 | 0.73 | 2.637 | 11 |
| 29 | Ra 19 | 0.0103 0.0172 0.0000 | 0.31 | 2.665 | 11 |
| 30 | Ra 19 | −0.0000 −0.0000 0.0200 | 0.57 | 3.251 | 11 |
| 31 | Ra 21 | 0.0103 −0.0172 0.0000 | 0.20 | 2.643 | 11 |
| 32 | Ra 21 | 0.0103 0.0172 0.0000 | 0.83 | 2.617 | 11 |
| 33 | Ra 21 | −0.0000 −0.0000 0.0200 | 0.38 | 3.251 | 11 |
| 34 | Ra 23 | 0.0103 −0.0172 0.0000 | 0.89 | 2.614 | 11 |
| 35 | Ra 23 | 0.0103 0.0172 0.0000 | 0.26 | 2.654 | 11 |
| 36 | Ra 23 | −0.0000 −0.0000 0.0200 | 0.90 | 3.307 | 11 |
| 37 | I 1 | −0.0103 0.0172 −0.0000 | −0.53 | 1.768 | 11 |
| 38 | I 1 | −0.0103 −0.0172 −0.0000 | 1.22 | 1.733 | 11 |
| 39 | I 1 | 0.0000 0.0000 −0.0200 | −0.02 | 1.507 | 11 |
| 40 | I 3 | −0.0103 0.0172 −0.0000 | 1.33 | 1.737 | 11 |
| 41 | I 3 | −0.0103 −0.0172 −0.0000 | −0.60 | 1.767 | 11 |
| 42 | I 3 | 0.0000 0.0000 −0.0200 | 0.65 | 1.513 | 11 |
| 43 | I 5 | −0.0103 0.0172 −0.0000 | −0.64 | 1.762 | 11 |
| 44 | I 5 | −0.0103 −0.0172 −0.0000 | 1.32 | 1.727 | 11 |
| 45 | I 5 | 0.0000 0.0000 −0.0200 | 0.40 | 1.514 | 11 |
| 46 | I 7 | −0.0103 0.0172 −0.0000 | 1.34 | 1.725 | 11 |
| 47 | I 7 | −0.0103 −0.0172 −0.0000 | −0.60 | 1.757 | 11 |
| 48 | I 7 | 0.0000 0.0000 −0.0200 | 0.26 | 1.509 | 11 |
| 49 | I 9 | −0.0103 0.0172 −0.0000 | 0.78 | 2.578 | 11 |
| 50 | I 9 | −0.0103 −0.0172 −0.0000 | 0.15 | 2.622 | 11 |
| 51 | I 9 | 0.0000 0.0000 −0.0200 | 1.13 | 3.380 | 11 |
| 52 | I 11 | −0.0103 0.0172 −0.0000 | 0.06 | 2.614 | 11 |
| 53 | I 11 | −0.0103 −0.0172 −0.0000 | 0.92 | 2.572 | 11 |
| 54 | I 11 | 0.0000 0.0000 −0.0200 | 0.19 | 3.315 | 11 |
| 55 | I 13 | −0.0103 0.0172 −0.0000 | 0.66 | 2.579 | 11 |
| 56 | I 13 | −0.0103 −0.0172 −0.0000 | 0.36 | 2.613 | 11 |
| 57 | I 13 | 0.0000 0.0000 −0.0200 | 0.22 | 3.282 | 11 |
| 58 | I 15 | −0.0103 0.0172 −0.0000 | 0.40 | 2.613 | 11 |
| 59 | I 15 | −0.0103 −0.0172 −0.0000 | 0.76 | 2.579 | 11 |
| 60 | I 15 | 0.0000 0.0000 −0.0200 | 1.05 | 3.356 | 11 |
| 61 | Ra 17 | −0.0103 0.0172 −0.0000 | 0.86 | 2.619 | 11 |
| 62 | Ra 17 | −0.0103 −0.0172 −0.0000 | 0.29 | 2.656 | 11 |
| 63 | Ra 17 | 0.0000 0.0000 −0.0200 | 0.53 | 3.248 | 11 |
| 64 | Ra 19 | −0.0103 0.0172 −0.0000 | 0.33 | 2.667 | 11 |
| 65 | Ra 19 | −0.0103 −0.0172 −0.0000 | 0.75 | 2.634 | 11 |
| 66 | Ra 19 | 0.0000 0.0000 −0.0200 | 0.75 | 3.311 | 11 |
| 67 | Ra 21 | −0.0103 0.0172 −0.0000 | 0.85 | 2.612 | 11 |
| 68 | Ra 21 | −0.0103 −0.0172 −0.0000 | 0.22 | 2.650 | 11 |
| 69 | Ra 21 | 0.0000 0.0000 −0.0200 | 0.93 | 3.313 | 11 |
| 70 | Ra 23 | −0.0103 0.0172 −0.0000 | 0.16 | 2.645 | 11 |
| 71 | Ra 23 | −0.0103 −0.0172 −0.0000 | 0.80 | 2.622 | 11 |
| 72 | Ra 23 | 0.0000 0.0000 −0.0200 | 0.41 | 3.244 | 11 |

## The run that the report quotes

```
DAV:   5    -0.950949935213E+03   -0.13666E-02   -0.16237E-02   304   0.301E-01    0.116E+00
DAV:   6    -0.950949802878E+03    0.13233E-03   -0.75995E-04   320   0.740E-02    0.752E-01
DAV:   7    -0.950949845716E+03   -0.42838E-04   -0.23691E-04   264   0.399E-02    0.238E-01
DAV:   8    -0.950949852619E+03   -0.69031E-05   -0.20144E-05   392   0.113E-02    0.140E-01
DAV:   9    -0.950949858766E+03   -0.61463E-05   -0.75055E-06   272   0.870E-03    0.363E-02
DAV:  10    -0.950949859849E+03   -0.10837E-05   -0.43052E-07   192   0.210E-03    0.180E-02
DAV:  11    -0.950949860188E+03   -0.33877E-06   -0.19464E-07   168   0.146E-03
   1 F= -.95094986E+03 E0= -.95094986E+03  d E =-.493278E-15
```

```
  FREE ENERGIE OF THE ION-ELECTRON SYSTEM (eV)
  ---------------------------------------------------
  free  energy   TOTEN  =      -950.94986019 eV

  energy  without entropy=     -950.94986019  energy(sigma->0) =     -950.94986019
 POSITION                                       TOTAL-FORCE (eV/Angst)
 -----------------------------------------------------------------------------------
      9.45691     -0.26407      9.08275        -0.000655      0.052580     -0.015357
      4.05028     -0.26713      9.07882        -0.000659      0.054007     -0.012522
      1.34908      0.26577      1.86275        -0.000447     -0.058212      0.016312
      6.75571      0.26882      1.86668         0.003257     -0.058239      0.016310
      4.04956      4.25184      7.33886        -0.001335      0.055744      0.010199
      4.05303     -4.79052      7.34200        -0.001339      0.056470      0.005587
      6.75533     -4.25273      3.60432        -0.002302     -0.054309      0.002448
      6.75186      4.78963      3.60118         0.006959     -0.054266      0.002507
      6.75459     -3.22241     10.19550        -0.002122     -0.021853      0.023370
      6.75112      5.81995     10.19236        -0.008691     -0.021843      0.023371
      4.05460      3.21989      0.77026        -0.002591      0.026598     -0.091889
      4.05809     -5.82246      0.75340        -0.002638      0.024837     -0.025504
      1.34659      1.29462      6.21627        -0.002683     -0.009346     -0.020657
      6.75322      1.29767      6.22019         0.000335     -0.009341     -0.020662
      9.45683     -1.29643      4.73002         0.005891      0.010242      0.019966
      4.05020     -1.29949      4.72609         0.005892      0.010352      0.019969
      9.46082     -2.23650      1.33352         0.004557     -0.013679     -0.003686
      4.05419     -2.23955      1.32959         0.004536     -0.017148     -0.003238
      1.34538      2.23764      9.61185         0.011993      0.016784      0.013795
      6.75201      2.24069      9.61578        -0.010382      0.016756      0.013772
      4.05012      2.28045      4.14421         0.000763     -0.026041      0.041247
      4.05359     -6.76191      4.14735         0.000755     -0.017812      0.013541
      6.75517     -2.28198      6.80086        -0.004761      0.018861     -0.014461
      6.75170      6.76038      6.79772        -0.004333      0.018858     -0.014418
 -----------------------------------------------------------------------------------
    total drift:                               -0.000057      0.000022      0.000075
```

## Frequencies at the wave vectors that the supercell holds, in THz

(0.500, 0.500, 0.000): 0.63 0.63 0.63 0.64 1.07 1.07 1.07 1.07 1.52 1.52 1.52 1.52 1.60 1.60 1.61 1.61 1.86 1.86 1.86 1.87 2.02 2.02 2.02 2.02 2.35 2.35 2.36 2.36 2.78 2.78 2.79 2.79 2.93 2.93 2.94 2.94

Further known sources of error: the mesh of k-points or wave vectors.
